# A search under pressure: ErAs3O9

DFT here is VASP in r²SCAN+rVV10.

S2 at 2.5 GPa, as DFT relaxed it:
P-3m1; a 8.324, b 8.324, c 4.819, α 90.0, β 90.0, γ 120.0
Er 2d 0.333 0.667 0.006
As 6h 0.000 0.672 0.500
O 6i 0.084 0.542 0.289
O 6i 0.254 0.127 0.713
O 6i 0.576 0.788 0.716
Er has 6 O at 2.24–2.26 Å; As has 6 O at 1.79–1.86 Å.

VASP's OSZICAR for S2 at 2.5 GPa, and the stress from its OUTCAR, to which the script adds a correction for the finite basis (the Pulay stress):
       N       E                     dE             d eps       ncg     rms          rms(c)
DAV:   1    -0.306136802776E+03   -0.30614E+03   -0.51266E+00  4952   0.178E+01    0.289E+00
DAV:   2    -0.306148469194E+03   -0.11666E-01   -0.44239E-01  5064   0.379E+00    0.176E+00
DAV:   3    -0.306147848588E+03    0.62061E-03   -0.88133E-02  5944   0.177E+00    0.474E-01
DAV:   4    -0.306145598786E+03    0.22498E-02   -0.93350E-03  5024   0.780E-01    0.233E-01
DAV:   5    -0.306145565560E+03    0.33226E-04   -0.26708E-03  5832   0.319E-01    0.441E-02
DAV:   6    -0.306145563662E+03    0.18977E-05   -0.25933E-04  4688   0.140E-01    0.166E-02
DAV:   7    -0.306145574951E+03   -0.11289E-04   -0.56420E-05  3984   0.450E-02    0.589E-03
DAV:   8    -0.306145573798E+03    0.11529E-05   -0.39625E-06  2664   0.243E-02
   1 F= -.30614557E+03 E0= -.30614557E+03  d E =-.527075E-34
  in kB      22.75766    22.75766    22.49423    -0.00000     0.00000    -0.00000
  external pressure =       22.67 kB  Pullay stress =        0.00 kB

S1 at 2.5 GPa, as DFT relaxed it:
R-3m; a 8.328, b 8.328, c 14.535, α 90.0, β 90.0, γ 120.0
Er 6c 0.333 0.667 0.998
As 18g 0.333 0.334 0.167
O 18h 0.127 0.255 0.099
O 18h 0.210 0.420 0.904
O 18h 0.211 0.421 0.241
Er has 6 O at 2.24–2.25 Å; As has 6 O at 1.79–1.86 Å.

VASP's OSZICAR for S1 at 2.5 GPa, and the stress from its OUTCAR, to which the script adds a correction for the finite basis (the Pulay stress):
       N       E                     dE             d eps       ncg     rms          rms(c)
DAV:   1    -0.306128820391E+03   -0.30613E+03   -0.51556E+00  5848   0.180E+01    0.293E+00
DAV:   2    -0.306144776289E+03   -0.15956E-01   -0.43187E-01  5648   0.374E+00    0.179E+00
DAV:   3    -0.306144824943E+03   -0.48654E-04   -0.91421E-02  6848   0.187E+00    0.417E-01
DAV:   4    -0.306142798343E+03    0.20266E-02   -0.80602E-03  5840   0.737E-01    0.227E-01
DAV:   5    -0.306142685127E+03    0.11322E-03   -0.31570E-03  6960   0.358E-01    0.477E-02
DAV:   6    -0.306142694817E+03   -0.96897E-05   -0.31855E-04  5440   0.147E-01    0.191E-02
DAV:   7    -0.306142713922E+03   -0.19104E-04   -0.56800E-05  4896   0.482E-02    0.489E-03
DAV:   8    -0.306142712754E+03    0.11680E-05   -0.40698E-06  3176   0.238E-02
   1 F= -.30614271E+03 E0= -.30614271E+03  d E =-.559986E-30
  in kB      22.87354    22.87354    22.49615     0.00000    -0.00000     0.00000
  external pressure =       22.75 kB  Pullay stress =        0.00 kB

S8 at 2.5 GPa, as DFT relaxed it:
R-3m; a 8.316, b 8.316, c 14.376, α 90.0, β 90.0, γ 120.0
Er 6c 0.333 0.667 0.331
As 18g 0.673 0.667 0.167
O 18h 0.580 0.790 0.098
O 18h 0.751 0.876 0.240
O 18h 0.125 0.250 0.906
Er has 6 O at 2.25–2.26 Å; As has 6 O at 1.80–1.85 Å.

VASP's OSZICAR for S8 at 2.5 GPa, and the stress from its OUTCAR, to which the script adds a correction for the finite basis (the Pulay stress):
       N       E                     dE             d eps       ncg     rms          rms(c)
DAV:   1    -0.305903141463E+03   -0.30590E+03   -0.51477E+00  5952   0.177E+01    0.281E+00
DAV:   2    -0.305910476218E+03   -0.73348E-02   -0.41633E-01  5888   0.378E+00    0.171E+00
DAV:   3    -0.305910259946E+03    0.21627E-03   -0.89863E-02  6968   0.184E+00    0.467E-01
DAV:   4    -0.305908312404E+03    0.19475E-02   -0.95736E-03  5896   0.824E-01    0.218E-01
DAV:   5    -0.305908402845E+03   -0.90441E-04   -0.20515E-03  6920   0.268E-01    0.437E-02
DAV:   6    -0.305908394936E+03    0.79093E-05   -0.19805E-04  5648   0.131E-01    0.173E-02
DAV:   7    -0.305908399204E+03   -0.42681E-05   -0.43583E-05  4536   0.373E-02
   1 F= -.30590840E+03 E0= -.30590840E+03  d E =-.223387E-13
  in kB      23.00219    23.00219    21.92528     0.00000    -0.00000     0.00000
  external pressure =       22.64 kB  Pullay stress =        0.00 kB

ErAsO4 at 2.5 GPa, as DFT relaxed it:
I41/a (origin choice 1); a 4.925, b 4.925, c 10.982, α 90.0, β 90.0, γ 90.0
Er 4a 0.000 0.500 0.250
As 4b 0.500 0.000 0.250
O 16f 0.253 0.651 0.670
Er has 8 O at 2.28–2.35 Å; As has 4 O at 1.70 Å.

VASP's OSZICAR for ErAsO4 at 2.5 GPa, and the stress from its OUTCAR, to which the script adds a correction for the finite basis (the Pulay stress):
       N       E                     dE             d eps       ncg     rms          rms(c)
DAV:   1    -0.174369010012E+03   -0.17437E+03   -0.35985E+00  9164   0.226E+01    0.289E+00
DAV:   2    -0.174356876159E+03    0.12134E-01   -0.28691E-01  9044   0.591E+00    0.152E+00
DAV:   3    -0.174358917292E+03   -0.20411E-02   -0.53348E-02  9660   0.206E+00    0.596E-01
DAV:   4    -0.174358667120E+03    0.25017E-03   -0.32447E-03  9180   0.548E-01    0.152E-01
DAV:   5    -0.174358602526E+03    0.64593E-04   -0.28545E-04  9572   0.176E-01    0.349E-02
DAV:   6    -0.174358591952E+03    0.10574E-04   -0.32946E-05  7444   0.546E-02    0.921E-03
DAV:   7    -0.174358590905E+03    0.10466E-05   -0.36672E-06  4556   0.300E-02
   1 F= -.17435859E+03 E0= -.17435859E+03  d E =-.249737E-40
  in kB      23.47322    23.47322    23.22467     0.00034     0.00000     0.00000
  external pressure =       23.39 kB  Pullay stress =        0.00 kB

As2O5 at 2.5 GPa, as DFT relaxed it:
P212121; a 4.626, b 8.256, c 8.644, α 90.0, β 90.0, γ 90.0
As 4a 0.893 0.030 0.216
As 4a 0.883 0.653 0.600
O 4a 0.051 0.500 0.476
O 4a 0.222 0.721 0.247
O 4a 0.921 0.324 0.971
O 4a 0.165 0.623 0.748
O 4a 0.701 0.474 0.680
As has 4 or 6 O at 1.67–1.84 Å.

VASP's OSZICAR for As2O5 at 2.5 GPa, and the stress from its OUTCAR, to which the script adds a correction for the finite basis (the Pulay stress):
       N       E                     dE             d eps       ncg     rms          rms(c)
DAV:   1    -0.264578464726E+03   -0.26458E+03   -0.55667E+00  4608   0.176E+01    0.231E+00
DAV:   2    -0.264594079723E+03   -0.15615E-01   -0.45918E-01  4656   0.357E+00    0.119E+00
DAV:   3    -0.264590583784E+03    0.34959E-02   -0.66118E-02  5576   0.164E+00    0.411E-01
DAV:   4    -0.264589845457E+03    0.73833E-03   -0.67393E-03  5016   0.690E-01    0.230E-01
DAV:   5    -0.264589683456E+03    0.16200E-03   -0.21589E-03  6128   0.326E-01    0.318E-02
DAV:   6    -0.264589731949E+03   -0.48492E-04   -0.29326E-04  4192   0.146E-01    0.184E-02
DAV:   7    -0.264589757832E+03   -0.25883E-04   -0.40587E-05  4232   0.432E-02    0.819E-03
DAV:   8    -0.264589759038E+03   -0.12058E-05   -0.65657E-06  2496   0.196E-02
   1 F= -.26458976E+03 E0= -.26458976E+03  d E =-.101735E-10
  in kB      22.49409    22.33118    22.56042     0.00000     0.00000     0.00000
  external pressure =       22.46 kB  Pullay stress =        0.00 kB
